# A search for the first reaction for S8: Fe2CN2O

Its self-consistent runs, the preliminary ones and those for corrections included. Energies and band edges depend on the program, functional, cutoff and k-points
| Program | Functional | Cutoff (eV) | Cell | Å³/atom | k-points | Energy (eV) | Pressure (GPa) | Largest force (eV/Å) |
| --- | --- | --- | --- | --- | --- | --- | --- | --- |
| VASP | r2scan+rvv10 (spin) | 500 | N4 | 22.291 | 15 | −36.05273 |  | 0.8849 |
| VASP | r2scan+rvv10 | 600 | N4 | 20.298 | 9 | −36.10098 | 0.019 | 0.0264 |
| VASP | r2scan+rvv10 | 600 | N4 | 20.020 | 9 | −36.10134 | 0.048 | 0.0305 |
| VASP | r2scan+rvv10 | 600 | N4 | 20.020 | 39 | −36.10165 | −0.016 | 0.0299 |
| VASP | r2scan+rvv10 (spin) | 500 | Fe1N1 | 9.249 | 16 | −24.28731 |  | 0.0000 |
| VASP | r2scan+rvv10 (spin) | 600 | Fe1N1 | 9.149 | 47 | −24.37479 | 0.122 | 0.0000 |
| VASP | r2scan+rvv10 (spin) | 600 | Fe1N1 | 9.149 | 47 | −24.37478 | 0.127 | 0.0000 |
| VASP | r2scan+rvv10 (spin) | 500 | Fe1N1 | 9.149 | 84 | −24.30149 |  | 0.0000 |
| VASP | r2scan+rvv10 | 500 | Fe1N1 | 9.149 | 84 | −24.30149 |  | 0.0000 |
| VASP | r2scan+rvv10 (spin) | 500 | Fe2N2 | 9.149 | 144 | −48.42836 |  | 0.0000 |
| VASP | r2scan+rvv10 | 500 | Fe1N1 | 9.149 | 104 | −24.29823 |  | 0.0000 |
| VASP | r2scan+rvv10 (spin) | 500 | Fe2N2 | 9.149 | 144 | −48.59631 |  | 0.0002 |
| VASP | r2scan+rvv10 (spin) | 500 | Fe4N4 | 9.149 | 89 | −97.19384 |  | 0.0000 |
| VASP | r2scan+rvv10 | 500 | Fe1N1 | 9.149 | 119 | −24.29937 |  | 0.0000 |
| VASP | r2scan+rvv10 (spin) | 500 | Fe4N4 | 9.149 | 98 | −97.19507 |  | 0.0007 |
| VASP | r2scan+rvv10 (spin) | 500 | Fe4N4 | 9.149 | 111 | −97.19343 |  | 0.0062 |
| VASP | r2scan+rvv10 | 500 | Fe1N1 | 9.149 | 145 | −24.29866 |  | 0.0000 |
| VASP | r2scan+rvv10 (spin) | 500 | Fe1N1 | 10.441 | 72 | −23.88337 |  | 0.0000 |
| VASP | r2scan+rvv10 (spin) | 500 | Fe2N2 | 10.441 | 100 | −49.00031 |  | 0.0000 |
| VASP | r2scan+rvv10 (spin) | 600 | Fe2N2 | 10.825 | 30 | −49.18834 | −0.010 | 0.0000 |
| VASP | r2scan+rvv10 (spin) | 600 | Fe2N2 | 10.807 | 30 | −49.18868 | 0.009 | 0.0000 |
| VASP | r2scan+rvv10 (spin) | 600 | Fe2N2 | 10.807 | 245 | −49.18965 | 0.109 | 0.0000 |
| VASP | r2scan+rvv10 | 600 | Fe1N1 | 9.149 | 195 | −24.37834 | 0.110 | 0.0000 |
| VASP | r2scan+rvv10 (spin) | 500 | Fe1N1 | 10.808 | 72 | −23.89356 |  | 0.0000 |
| VASP | r2scan+rvv10 (spin) | 500 | Fe2N2 | 10.808 | 100 | −49.03293 |  | 0.0000 |
| VASP | r2scan+rvv10 (spin) | 500 | Fe2N2 | 10.808 | 98 | −48.71783 |  | 1.1766 |
| VASP | r2scan+rvv10 (spin) | 600 | Fe2N2 | 10.903 | 28 | −49.03655 | −0.090 | 0.0397 |
| VASP | r2scan+rvv10 (spin) | 600 | Fe2N2 | 10.903 | 58 | −49.03649 | −0.085 | 0.0393 |
| VASP | r2scan+rvv10 (spin) | 500 | Fe6O8 | 10.751 | 4 | −159.30043 |  | 0.0158 |
| VASP | r2scan+rvv10 (spin) | 600 | Fe6O8 | 10.684 | 8 | −159.68650 | 0.069 | 0.0109 |
| VASP | r2scan+rvv10 | 500 | Fe6O8 | 10.684 | 10 | −150.12414 |  | 0.5144 |
| VASP | r2scan+rvv10 (spin) | 500 | Fe6O8 | 10.684 | 10 | −159.29487 |  | 0.0166 |
| VASP | r2scan+rvv10 (spin) | 500 | Fe6O8 | 10.684 | 18 | −159.90878 |  | 0.4779 |
| VASP | r2scan+rvv10 (spin) | 500 | Fe6O8 | 10.684 | 10 | −160.63191 |  | 0.5366 |
| VASP | r2scan+rvv10 (spin) | 600 | Fe6O8 | 10.342 | 8 | −161.18674 | −0.220 | 0.0021 |
| VASP | r2scan+rvv10 (spin) | 600 | Fe6O8 | 10.342 | 20 | −161.19272 | −0.548 | 0.0293 |
| VASP | r2scan+rvv10 | 600 | C1O2 | 650.000 | 1 | −25.19194 | −0.000 | 0.0065 |
| VASP | r2scan+rvv10 | 600 | C1O2 | 650.000 | 1 | −25.19194 | −0.000 | 0.0066 |
| VASP | r2scan+rvv10 (spin) | 500 | C4O8 | 17.268 | 4 | −101.83379 |  | 0.3835 |
| VASP | r2scan+rvv10 | 600 | C4O8 | 13.412 | 4 | −102.13508 | −0.073 | 0.0234 |
| VASP | r2scan+rvv10 | 600 | C4O8 | 13.446 | 4 | −102.13466 | −0.009 | 0.0005 |
| VASP | r2scan+rvv10 | 600 | C4O8 | 13.446 | 15 | −102.13500 | −0.185 | 0.0004 |
| VASP | r2scan+rvv10 (spin) | 500 | C4O8 | 14.733 | 6 | −102.00402 |  | 0.3249 |
| VASP | r2scan+rvv10 | 600 | C4O8 | 13.441 | 4 | −102.13432 | −0.039 | 0.0099 |
| VASP | r2scan+rvv10 | 600 | C4O8 | 13.441 | 15 | −102.13514 | −0.208 | 0.0097 |
| VASP | r2scan+rvv10 (spin) | 500 | C2O4 | 14.759 | 18 | −50.96311 |  | 0.3321 |
| VASP | r2scan+rvv10 | 600 | C2O4 | 13.429 | 15 | −51.01568 | −0.078 | 0.0307 |
| VASP | r2scan+rvv10 | 600 | C2O4 | 13.429 | 60 | −51.01582 | −0.233 | 0.0301 |
| VASP | r2scan+rvv10 (spin) | 500 | Fe4O6 | 10.229 | 13 | −111.10627 |  | 0.0813 |
| VASP | r2scan+rvv10 (spin) | 600 | Fe4O6 | 10.246 | 13 | −111.38241 | 0.034 | 0.0098 |
| VASP | r2scan+rvv10 (spin) | 600 | Fe4O6 | 10.246 | 32 | −111.38109 | 0.055 | 0.0086 |
| VASP | r2scan+rvv10 | 500 | Fe4O6 | 10.246 | 16 | −105.29648 |  | 0.7255 |
| VASP | r2scan+rvv10 (spin) | 500 | Fe4O6 | 10.246 | 16 | −111.11300 |  | 0.0346 |
| VASP | r2scan+rvv10 (spin) | 500 | Fe4O6 | 10.246 | 16 | −112.62834 |  | 0.1561 |
| VASP | r2scan+rvv10 (spin) | 500 | Fe4O6 | 10.246 | 16 | −112.04522 |  | 0.2170 |
| VASP | r2scan+rvv10 (spin) | 500 | Fe4O6 | 10.246 | 16 | −111.85768 |  | 0.4342 |
| VASP | r2scan+rvv10 (spin) | 500 | Fe8O12 | 10.246 | 20 | −223.94568 |  | 0.2150 |
| VASP | r2scan+rvv10 (spin) | 500 | Fe8O12 | 10.246 | 20 | −224.32247 |  | 0.3780 |
| VASP | r2scan+rvv10 (spin) | 600 | Fe4O6 | 9.866 | 6 | −113.00784 | 0.116 | 0.0030 |
| VASP | r2scan+rvv10 (spin) | 500 | Fe2N2 | 9.892 | 21 | −47.95422 |  | 0.6244 |
| VASP | r2scan+rvv10 (spin) | 600 | Fe2N2 | 9.209 | 24 | −48.27716 | 0.269 | 0.0051 |
| VASP | r2scan+rvv10 (spin) | 600 | Fe2N2 | 9.201 | 24 | −48.27719 | 0.289 | 0.0010 |
| VASP | r2scan+rvv10 (spin) | 500 | Fe2N2 | 9.209 | 64 | −48.10618 |  | 0.1181 |
| VASP | r2scan+rvv10 | 500 | Fe2N2 | 9.209 | 64 | −48.10619 |  | 0.1168 |
| VASP | r2scan+rvv10 (spin) | 500 | Fe2N2 | 9.209 | 64 | −48.10618 |  | 0.1180 |
| VASP | r2scan+rvv10 (spin) | 500 | Fe4N4 | 9.209 | 100 | −96.13787 |  | 0.7965 |
| VASP | r2scan+rvv10 | 500 | Fe2N2 | 9.209 | 76 | −48.10175 |  | 0.2082 |
| VASP | r2scan+rvv10 (spin) | 500 | Fe4N4 | 9.209 | 100 | −96.41500 |  | 0.1872 |
| VASP | r2scan+rvv10 (spin) | 500 | Fe4N4 | 9.209 | 58 | −96.20117 |  | 0.1547 |
| VASP | r2scan+rvv10 | 500 | Fe2N2 | 9.209 | 80 | −48.10076 |  | 0.1528 |
| VASP | r2scan+rvv10 (spin) | 500 | Fe8N8 | 9.209 | 56 | −192.96241 |  | 0.3089 |
| VASP | r2scan+rvv10 (spin) | 500 | Fe2N2 | 10.509 | 64 | −47.64510 |  | 0.3422 |
| VASP | r2scan+rvv10 (spin) | 500 | Fe2N2 | 10.509 | 64 | −48.30857 |  | 1.2241 |
| VASP | r2scan+rvv10 (spin) | 500 | Fe4N4 | 10.509 | 80 | −97.18745 |  | 0.9866 |
| VASP | r2scan+rvv10 (spin) | 500 | Fe2N2 | 10.509 | 64 | −47.64344 |  | 0.3989 |
| VASP | r2scan+rvv10 (spin) | 600 | Fe8N8 | 10.937 | 12 | −196.48118 | 0.028 | 0.0046 |
| VASP | r2scan+rvv10 (spin) | 600 | Fe8N8 | 10.940 | 12 | −196.48316 | 0.067 | 0.0055 |
| VASP | r2scan+rvv10 (spin) | 600 | Fe4N4 | 10.954 | 24 | −98.18368 | 0.075 | 0.0197 |
| VASP | r2scan+rvv10 (spin) | 600 | Fe4N4 | 10.961 | 16 | −98.18805 | −0.026 | 0.0096 |
| VASP | r2scan+rvv10 (spin) | 600 | Fe2N2 | 11.176 | 24 | −48.77610 | 0.001 | 0.0126 |
| VASP | r2scan+rvv10 (spin) | 600 | Fe8N8 | 10.940 | 30 | −196.48268 | −0.023 | 0.0060 |
| VASP | r2scan+rvv10 (spin) | 600 | Fe4N4 | 10.961 | 52 | −98.18451 | −0.018 | 0.0086 |
| VASP | r2scan+rvv10 (spin) | 500 | Fe2N2 | 10.940 | 56 | −47.61835 |  | 0.2284 |
| VASP | r2scan+rvv10 (spin) | 500 | Fe2N2 | 10.940 | 56 | −48.43897 |  | 1.1967 |
| VASP | r2scan+rvv10 (spin) | 500 | Fe4N4 | 10.940 | 72 | −97.27843 |  | 1.0286 |
| VASP | r2scan+rvv10 (spin) | 500 | Fe8N8 | 10.940 | 56 | −195.85544 |  | 0.1720 |
| VASP | r2scan+rvv10 (spin) | 500 | Fe2N2 | 10.940 | 76 | −47.62039 |  | 0.2106 |
| VASP | r2scan+rvv10 (spin) | 500 | Fe4N4 | 10.940 | 72 | −97.87004 |  | 0.2216 |
| VASP | r2scan+rvv10 (spin) | 600 | Fe2N2 | 11.173 | 24 | −48.77828 | −0.015 | 0.0126 |
| VASP | r2scan+rvv10 (spin) | 600 | Fe2N2 | 11.173 | 56 | −48.77708 | −0.053 | 0.0129 |
| VASP | r2scan+rvv10 (spin) | 500 | Fe6O8 | 10.750 | 4 | −159.30087 |  | 0.0316 |
| VASP | r2scan+rvv10 (spin) | 600 | Fe6O8 | 10.683 | 8 | −159.68686 | −0.017 | 0.0126 |
| VASP | r2scan+rvv10 | 500 | Fe6O8 | 10.683 | 10 | −150.12864 |  | 0.5135 |
| VASP | r2scan+rvv10 (spin) | 500 | Fe6O8 | 10.683 | 10 | −159.29549 |  | 0.0145 |
| VASP | r2scan+rvv10 (spin) | 500 | Fe6O8 | 10.683 | 18 | −159.90998 |  | 0.4772 |
| VASP | r2scan+rvv10 (spin) | 500 | Fe6O8 | 10.683 | 10 | −160.63379 |  | 0.5348 |
| VASP | r2scan+rvv10 (spin) | 600 | Fe6O8 | 10.318 | 8 | −161.19085 | −0.052 | 0.0048 |
| VASP | r2scan+rvv10 (spin) | 600 | Fe6O8 | 10.318 | 20 | −161.19172 | −0.028 | 0.0318 |
